# Thermal expansion and heat capacity: Ge2Bi3Sb3F32, polymorph S7

The nominal charges in Ge2Bi3Sb3F32 are Ge +4, Bi +3, Sb +5 and F -1.

Thermal expansion and heat capacity of polymorph S7, from harmonic phonons in the learned potential
| At 300 K | Value | Error bar | The bar covers |
| --- | --- | --- | --- |
| Volume expansion, first order (10⁻⁶/K) | 52.3 | ±36.6 | supercell, mesh and strain; the two theories |
| Volume expansion, quasi-harmonic over volume (10⁻⁶/K) | 88.9 | ±36.9 | the two theories; the fit's range |
| Grüneisen parameter, αBV/Cv | 0.65 | ±0.46 | supercell, mesh and strain; the two theories |
| Cp (J/(K mol of atoms)) | 20.60 | ±0.31 | supercell, mesh and strain; the expansion's bar |
| Vibrational entropy (J/(K mol of atoms)) | 25.77 | ±0.01 | supercell, mesh and strain |
| Static bulk modulus (GPa) | 29.2 | ±0.1 | supercell, mesh and strain |
| Bulk modulus, quasi-harmonic over volume (GPa) | 20.7 | ±0.8 | the fit's range |
| Cp (J/(g K)) | 0.472 | ±0.007 | supercell, mesh and strain; the expansion's bar |
| Debye temperature of the hot limit, from the mean square frequency (K) | 679 | not calculated | nothing |

Linear expansion of S7 at 300 K, to first order (10⁻⁶/K)
| Run | Along a | Along b | Along c | Least principal value | Middle | Greatest |
| --- | --- | --- | --- | --- | --- | --- |
| Main | 17.6 | 43.8 | −2.7 | −12.7 | 21.1 | 43.9 |
| Repeated with other settings | 20.7 | 31.3 | −0.5 | −5.0 | 24.8 | 32.0 |

Against temperature
| T (K) | Volume expansion, first order (10⁻⁶/K) | Volume expansion, quasi-harmonic over volume (10⁻⁶/K) | Cp, first order (J/(g K)) | Bulk modulus, quasi-harmonic over volume (GPa) |
| --- | --- | --- | --- | --- |
| 100 | 37.1 | 49.5 | 0.243 | 26.0 |
| 200 | 47.9 | 70.3 | 0.395 | 23.5 |
| 300 | 52.3 | 88.9 | 0.472 | 20.7 |
| 400 | 54.3 | none | 0.514 | none |
| 600 | 56.1 | none | 0.555 | none |

Sources of the error bar on the first-order volume expansion of S7, added in quadrature
| Source | Arithmetic | Change (10⁻⁶/K) |
| --- | --- | --- |
| supercell, mesh and strain | 51.81 − 52.27 | −0.46 |
| the two theories | 88.88 − 52.27 | 36.61 |

Limits and warnings
No bar covers anharmonicity beyond the quasi-harmonic level or the functional's error.
With the force constants interpolated between the supercell's own wave vectors, S7 has imaginary modes down to 0.14i THz, which are left out of any sum that meets them. At q = (−1/16, 1/16, 1/16) in the conventional cell's reciprocal axes, interpolation gives 0.14i THz, and a supercell that holds that wave vector gives 0.20 THz. So that mode is an artefact of the interpolation.
In S7 48% of the rms force at 600 K isn't harmonic, so its values at that temperature and above are rough.
No separate long-range electric term is added to the phonons, so the splitting of longitudinal from transverse optical modes is missing at Γ and rough near it.
Values above room temperature assume that the phase survives.

Wall time and hardware
The relaxation and the phonons at rest, under strain and at each volume, with their tests, in the learned potential, for S7 (40 atoms in the cell): 287 s on one H100 and 20 CPU cores, both shared with up to five other calculations.


The route over volume fits a parabola to the phonons' free energy and entropy. On the same volumes, other polynomials give:
| T (K) | Fit | Volume expansion (10⁻⁶/K) | Bulk modulus (GPa) |
| --- | --- | --- | --- |
| 300 | Parabola, as above | 88.9 | 20.7 |
| 300 | Cubic | 96.2 | 19.5 |
| 300 | Quartic | 112.0 | 16.7 |
So these quasi-harmonic values hang on the fit's order, which no bar covers. The higher orders also follow the noise more, so they
  don't replace the parabola's.